# Powder patterns and thermal motion: Sc2Ti3Si3H30, polymorph S172

DFT here is VASP in r²SCAN+rVV10.

The nominal charges in Sc2Ti3Si3H30 are Sc +3, Ti +4, Si +4 and H -1.

Conventional cell of polymorph S172 in DFT, without thermal expansion
| Space group | a (Å) | b | c | α (°) | β | γ |
| --- | --- | --- | --- | --- | --- | --- |
| P1 | 3.242 | 5.067 | 27.778 | 85.8 | 88.6 | 90.0 |

Its highest X-ray peaks from 2θ = 3.1° to 70°, simulated for a wavelength of 1.5406 Å and lines 0.12° wide, each given by the reflection that adds the most at its top
| h k l | d (Å) | 2θ (°) | Peak's height (highest = 100) |
| --- | --- | --- | --- |
| 0 0 1 | 27.695 | 3.19 | 100 |
| 0 0 2 | 13.847 | 6.38 | 8 |
| 1 1 1 | 2.729 | 32.79 | 1 |
| 1 −1 1 | 2.712 | 33.01 | 0 |
| 0 2 7 | 2.204 | 40.91 | 0 |
| 2 0 0 | 1.620 | 56.77 | 0 |

Limits and warnings
Texture, absorption, anomalous scattering and diffuse scattering are left out.
The peaks' angles have no error bar, since the learned potential's relaxed structure is too far from DFT's for their lines to be compared.
No thermal factors or expansion could be calculated for S172, since too many of its interpolated phonons in the learned potential are imaginary.
Ordinary hydrogen gives neutrons a large incoherent background, and the deuteride's strengths would differ.
